# Powder patterns and thermal motion: V2Fe5Te2S8, polymorph S651

DFT here is VASP in r²SCAN+rVV10.

The nominal charges in V2Fe5Te2S8 are V +5, Fe +2, Te -2 and S -2.

Conventional cell of polymorph S651 at 300 K, from DFT's static cell and the learned potential's expansion by zero-point and thermal motion together
| Space group | a (Å) | b | c | α (°) | β | γ |
| --- | --- | --- | --- | --- | --- | --- |
| P1 | 3.499 | 6.126 | 28.807 | 90.6 | 90.3 | 90.0 |

Its highest X-ray peaks from 2θ = 3.1° to 70°, simulated for a wavelength of 1.5406 Å and lines 0.12° wide, each given by the reflection that adds the most at its top
| h k l | d (Å) | 2θ (°) | Peak's height (highest = 100) |
| --- | --- | --- | --- |
| 0 0 3 | 9.602 | 9.20 | 53 |
| 1 0 1 | 3.471 | 25.64 | 54 |
| 0 0 9 | 3.201 | 27.85 | 64 |
| 0 2 −1 | 3.049 | 29.27 | 100 |
| 1 −3 0 | 1.764 | 51.80 | 69 |
| 2 0 0 | 1.749 | 52.25 | 52 |

Mean square displacements in S651 at 300 K, in the learned potential (Å²)
| S | V | Fe | Te |
| --- | --- | --- | --- |
| 0.0084 | 0.0123 | 0.0116 | 0.0383 |

Limits and warnings
Texture, absorption, anomalous scattering and diffuse scattering are left out.
The peaks' angles have no error bar, since the learned potential's relaxed structure is too far from DFT's for their lines to be compared.
The neutron pattern is the nuclei's alone, with no magnetic lines.
For these phonons DFT's structure of S651 was relaxed afresh in the learned potential, which changed it by −0.5% in volume and up to 0.69 Å in an atom's place. Only the thermal motion and expansion come from the result, which can differ from the search's structure too.
With the force constants interpolated between the supercell's own wave vectors, S651 has imaginary modes down to 2.01i THz, which are left out of any sum that meets them. At q = (1/5, −4/15, 4/15) in the conventional cell's reciprocal axes, interpolation gives 2.01i THz, and a supercell that holds that wave vector gives 2.00i THz. So the structure may distort when cold, and values that hang on the lowest modes are unsure.
In S651 44% of the rms force at 600 K isn't harmonic, so its values at that temperature and above are rough.
For Te in S651 46% of the rms force isn't harmonic at 300 K, so that element's motion is rough from there.
No separate long-range electric term is added to the phonons, so the splitting of longitudinal from transverse optical modes is missing at Γ and rough near it.
Fluorescence from Fe would raise the background at this wavelength (copper Kα₁).


Relaxed in the learned potential, S651 has the same structure as S693 and S604, with no atom over 0.01 Å from its counterpart. So
  the thermal motion and expansion here are that one structure's, and can't tell those polymorphs apart.